# Adsorption of small molecules: K3Np5Br28, polymorph S101 (part 1 of 2)

The nominal charges in K3Np5Br28 are K +1, Np +5 and Br -1.

## Set-up

The slabs are cut from polymorph S101, as DFT relaxed it. Its indices are those of the surface energies.

The adsorption energy is E = E_both − E_slab − E_molecule, which is negative where the molecule binds. It bears on how the crystal takes to air, and on its use as a sensor or a catalyst.

The face is (001), on its best cut. It is the upper side of the (001) slab, whose other side differs and isn't searched. It is in a slab of 36 atoms whose surface cell is 6.99 by 12.65 Å at 76.4°, with one molecule in it. The sites are searched in PET-MAD, an open machine-learned potential trained on r²SCAN, with the D3 dispersion correction added. In each try the molecule is turned at random, lowered at a random place until it touches, and relaxed together with 1 of the slab's atoms. Those over 4 Å under the top are held. So are the magnetic atoms and their nearest neighbours, out to 1.15 times each one's shortest distance, where PET-OMat had relaxed them, since PET-MAD has no spin. Any binding to them is therefore unsure, in either direction. Water is also started split, as OH and H. A molecule counts as split if its own bonds have changed. After each try the molecule is taken away and the face relaxed again. If that lies over 0.05 eV under the clean face, the molecule has also set off a change of the face, and E_slab is the changed face's energy. A try doesn't count if it gains over 6 eV, if it only swaps an H with the slab, or if the molecule or a piece of it ends over 4.5 Å from the slab.

## The search

PET-MAD returned −149.9617 eV for the clean slab, and the following for the molecules alone.

| Molecule | Energy (eV) | Bonds (Å) |
| --- | --- | --- |
| H₂O | −15.3019 | O–H 0.96, O–H 0.96 |
| CO₂ | −24.7570 | C–O 1.16, C–O 1.16 |
| CO | −16.0395 | O–C 1.13 |
| NH₃ | −20.7768 | N–H 1.01, N–H 1.01, N–H 1.01 |

### H₂O

The contacts are the shortest distance from each of the molecule's elements to the slab, and name the molecule's atom first. The height is its mean above the face's outermost atom.

| Started | Ended | Energy (eV) | E_slab (eV) | Adsorption energy (eV) | Its bonds (Å) | Closest contacts (Å) | Height (Å) | Face's largest move (Å) | Counts |
| --- | --- | --- | --- | --- | --- | --- | --- | --- | --- |
| whole | whole | −166.1814 | −149.9617 | −0.918 | O–H 0.96, O–H 0.97 | O–K 2.68, H–Br 2.75 | −0.37 | 0.33 | yes |
| whole | whole | −166.1813 | −149.9617 | −0.918 | O–H 0.96, O–H 0.97 | O–K 2.68, H–Br 2.76 | −0.37 | 0.33 | yes |
| whole | whole | −166.1813 | −149.9617 | −0.918 | O–H 0.96, O–H 0.97 | O–K 2.68, H–Br 2.76 | −0.37 | 0.34 | yes |
| whole | whole | −166.1812 | −149.9617 | −0.918 | O–H 0.96, O–H 0.97 | O–K 2.68, H–Br 2.73 | −0.38 | 0.33 | yes |
| whole | whole | −166.1785 | −149.9617 | −0.915 | O–H 0.96, O–H 0.97 | O–K 2.68, H–Br 2.90 | −0.40 | 0.35 | yes |
| whole | whole | −166.1497 | −149.9617 | −0.886 | O–H 0.96, O–H 0.97 | H–Br 2.59, O–K 2.60 | −1.57 | 1.89 | yes |
| whole | whole | −166.0197 | −149.9617 | −0.756 | O–H 0.96, O–H 0.96 | O–K 2.69, H–Br 2.77 | 0.64 | 0.13 | yes |
| whole | whole | −166.0197 | −149.9617 | −0.756 | O–H 0.96, O–H 0.96 | O–K 2.69, H–Br 2.80 | 0.64 | 0.13 | yes |
| whole | whole | −166.0191 | −149.9617 | −0.755 | O–H 0.96, O–H 0.96 | O–K 2.69, H–Br 2.74 | 0.63 | 0.13 | yes |
| whole | whole | −165.9537 | −149.9617 | −0.690 | O–H 0.96, O–H 0.97 | H–Br 2.83, O–K 2.85 | 0.28 | 0.41 | yes, though still falling |
| split | whole | −165.8727 | −149.9617 | −0.609 | O–H 0.96, O–H 0.97 | H–Br 2.30, O–K 2.62 | 1.86 | 0.17 | yes |
| whole | whole | −165.8712 | −149.9617 | −0.608 | O–H 0.96, O–H 0.97 | H–Br 2.31, O–K 2.61 | 1.88 | 0.18 | yes |
| split | whole | −165.8294 | −149.9617 | −0.566 | O–H 0.97, O–H 0.97 | O–K 2.64, H–Br 2.88 | 0.38 | 0.43 | yes, though still falling |
| whole | whole | −165.8124 | −149.9617 | −0.549 | O–H 0.96, O–H 0.96 | O–K 2.67, H–Br 2.69 | 1.33 | 0.20 | yes, though still falling |
| split | whole | −165.7917 | −149.9617 | −0.528 | O–H 0.96, O–H 0.96 | H–Br 2.90, O–Br 3.26 | −1.00 | 0.23 | yes |
| whole | whole | −165.7916 | −149.9617 | −0.528 | O–H 0.96, O–H 0.96 | H–Br 2.90, O–Br 3.27 | −0.97 | 0.23 | yes |
| split | whole | −165.7901 | −149.9617 | −0.526 | O–H 0.96, O–H 0.96 | H–Br 2.95, O–Br 3.27 | −1.06 | 0.25 | yes |
| split | whole | −165.7877 | −149.9617 | −0.524 | O–H 0.96, O–H 0.96 | H–Br 2.88, O–Br 3.28 | −0.89 | 0.28 | yes |
| whole | whole | −165.7819 | −149.9617 | −0.518 | O–H 0.96, O–H 0.96 | H–Br 2.92, O–Br 3.22 | −1.23 | 0.19 | yes |
| split | split | −163.0815 | −149.9617 | 2.182 | O–H 0.96 | H–Br 1.54, O–Br 2.24 | −0.40 | 1.20 | yes |
| split | split | −162.5267 | −149.9617 | 2.737 | O–H 0.97 | H–Br 1.61, O–Br 2.04 | −2.52 | 0.03 | yes |
| split | split | −162.5232 | −149.9617 | 2.740 | O–H 0.96 | H–Br 1.49, O–K 2.40 | −0.37 | 0.39 | yes |
| split | split | −162.5134 | −149.9617 | 2.750 | O–H 0.96 | H–Br 1.48, O–K 2.41 | −0.10 | 0.58 | yes |
| split | split | −162.5110 | −149.9617 | 2.753 | O–H 0.97 | H–Br 1.61, O–Br 2.06 | −2.14 | 0.06 | yes |
| split | split | −162.3121 | −149.9617 | 2.951 | O–H 0.98 | H–Br 1.47, O–K 2.55 | −1.01 | 1.08 | yes, though still falling |
| split | split | −162.2266 | −149.9617 | 3.037 | O–H 0.96 | H–Br 1.49, O–K 2.38 | −0.16 | 1.00 | yes |
| split | split | −161.9139 | −149.9617 | 3.350 | O–H 0.97 | H–Br 1.46, O–Br 2.02 | −2.18 | 0.16 | yes |
| split | split | −160.1323 | −149.9617 | 5.131 | O–H 1.04 | H–Br 2.03, O–Br 2.34 | −1.18 | 0.03 | yes, though still falling |

### CO₂

| Started | Ended | Energy (eV) | E_slab (eV) | Adsorption energy (eV) | Its bonds (Å) | Closest contacts (Å) | Height (Å) | Face's largest move (Å) | Counts |
| --- | --- | --- | --- | --- | --- | --- | --- | --- | --- |
| whole | whole | −175.2818 | −149.9617 | −0.563 | C–O 1.15, C–O 1.17 | O–K 2.84, C–Br 3.27 | 0.42 | 0.09 | yes |
| whole | whole | −175.2076 | −149.9617 | −0.489 | C–O 1.16, C–O 1.16 | O–Br 3.31, C–Br 3.44 | −0.62 | 0.05 | yes |
| whole | whole | −175.2035 | −149.9617 | −0.485 | C–O 1.16, C–O 1.16 | O–Br 3.31, C–Br 3.47 | −0.37 | 0.06 | yes |
| whole | whole | −175.1988 | −149.9617 | −0.480 | C–O 1.16, C–O 1.16 | O–Br 3.31, C–Br 3.45 | −0.29 | 0.06 | yes |
| whole | whole | −175.1958 | −149.9617 | −0.477 | C–O 1.15, C–O 1.16 | O–K 2.83, C–Br 3.60 | 2.10 | 0.07 | yes |
| whole | whole | −175.1942 | −149.9617 | −0.476 | C–O 1.15, C–O 1.16 | O–K 2.90, C–Br 3.42 | 2.00 | 0.09 | yes |
| whole | whole | −175.1736 | −149.9617 | −0.455 | C–O 1.16, C–O 1.16 | O–K 2.87, C–Br 3.42 | 2.43 | 0.07 | yes |
| whole | whole | −175.1660 | −149.9617 | −0.447 | C–O 1.16, C–O 1.16 | C–Br 3.40, O–Br 3.49 | −0.03 | 0.17 | yes |
| whole | whole | −175.1393 | −149.9617 | −0.421 | C–O 1.16, C–O 1.16 | C–Br 3.65, O–Br 3.78 | 0.61 | 0.08 | yes |
| whole | whole | −175.1343 | −149.9617 | −0.416 | C–O 1.16, C–O 1.16 | O–K 3.07, C–Br 3.31 | 2.54 | 0.12 | yes |
| whole | whole | −175.0899 | −149.9617 | −0.371 | C–O 1.16, C–O 1.16 | O–Br 3.29, C–Br 3.67 | 0.46 | 0.07 | yes |
| whole | whole | −175.0487 | −149.9617 | −0.330 | C–O 1.16, C–O 1.16 | O–K 2.82, C–K 3.98 | 3.59 | 0.04 | yes |
| whole | whole | −175.0366 | −149.9617 | −0.318 | C–O 1.16, C–O 1.16 | O–K 2.91, C–K 4.07 | 3.87 | 0.05 | yes |
| whole | whole | −175.0363 | −149.9617 | −0.318 | C–O 1.16, C–O 1.16 | C–Br 3.30, O–Br 3.44 | 2.35 | 0.14 | yes |

### CO

| Started | Ended | Energy (eV) | E_slab (eV) | Adsorption energy (eV) | Its bonds (Å) | Closest contacts (Å) | Height (Å) | Face's largest move (Å) | Counts |
| --- | --- | --- | --- | --- | --- | --- | --- | --- | --- |
| whole | whole | −166.4236 | −149.9617 | −0.422 | O–C 1.12 | C–K 3.14, O–Br 3.63 | −0.59 | 0.11 | yes |
| whole | whole | −166.3343 | −149.9617 | −0.333 | O–C 1.13 | O–K 3.00, C–Br 3.53 | 0.22 | 0.06 | yes |
| whole | whole | −166.3055 | −149.9617 | −0.304 | O–C 1.13 | C–K 3.05, O–K 4.13 | 0.81 | 0.10 | yes, though still falling |
| whole | whole | −166.3017 | −149.9617 | −0.301 | O–C 1.12 | C–K 3.17, O–Br 3.74 | 0.84 | 0.06 | yes |
| whole | whole | −166.2891 | −149.9617 | −0.288 | O–C 1.13 | O–K 3.43, C–Br 3.43 | 0.49 | 0.10 | yes |
| whole | whole | −166.2852 | −149.9617 | −0.284 | O–C 1.13 | O–K 3.39, C–Br 3.41 | 0.56 | 0.10 | yes |
| whole | whole | −166.2744 | −149.9617 | −0.273 | O–C 1.12 | C–Br 3.43, O–Br 3.59 | −0.14 | 0.11 | yes |
| whole | whole | −166.2594 | −149.9617 | −0.258 | O–C 1.12 | O–Br 3.26, C–Br 3.44 | −0.63 | 0.07 | yes |
| whole | whole | −166.2370 | −149.9617 | −0.236 | O–C 1.13 | C–Br 3.44, O–Br 3.61 | −0.55 | 0.03 | yes |
| whole | whole | −166.1825 | −149.9617 | −0.181 | O–C 1.13 | C–Br 3.46, O–Br 3.71 | 0.27 | 0.06 | yes |
| whole | whole | −166.1333 | −149.9617 | −0.132 | O–C 1.13 | O–K 3.02, C–Br 3.41 | 2.39 | 0.05 | yes |
| whole | whole | −166.0954 | −149.9617 | −0.094 | O–C 1.13 | C–Br 3.36, O–Br 3.57 | 2.45 | 0.05 | yes |
| whole | whole | −166.0851 | −149.9617 | −0.084 | O–C 1.12 | C–K 3.12, O–K 4.24 | 3.49 | 0.07 | yes |
| whole | whole | −166.0248 | −149.9617 | −0.024 | O–C 1.13 | O–K 3.33, C–K 3.83 | 3.29 | 0.06 | yes |

### NH₃

| Started | Ended | Energy (eV) | E_slab (eV) | Adsorption energy (eV) | Its bonds (Å) | Closest contacts (Å) | Height (Å) | Face's largest move (Å) | Counts |
| --- | --- | --- | --- | --- | --- | --- | --- | --- | --- |
| whole | whole | −171.6763 | −149.9617 | −0.938 | N–H 1.01, N–H 1.01, N–H 1.02 | H–Br 2.77, N–K 2.84 | −1.02 | 0.67 | yes |
| whole | whole | −171.6608 | −149.9617 | −0.922 | N–H 1.01, N–H 1.02, N–H 1.02 | N–K 2.79, H–Br 2.86 | −1.47 | 1.47 | yes |
| whole | whole | −171.6127 | −149.9617 | −0.874 | N–H 1.02, N–H 1.02, N–H 1.02 | H–Br 2.57, N–K 2.86 | −0.91 | 0.66 | yes, though still falling |
| whole | whole | −171.4879 | −149.9617 | −0.749 | N–H 1.01, N–H 1.02, N–H 1.02 | H–Br 2.83, N–K 2.83 | 0.85 | 0.11 | yes |
| whole | whole | −171.4740 | −149.9617 | −0.736 | N–H 1.01, N–H 1.02, N–H 1.02 | H–Br 2.72, N–K 2.90 | 0.54 | 0.38 | yes |
| whole | whole | −171.3496 | −149.9617 | −0.611 | N–H 1.02, N–H 1.02, N–H 1.02 | H–Br 3.26, N–K 3.84 | −0.53 | 0.38 | yes, though still falling |
| whole | whole | −171.3157 | −149.9617 | −0.577 | N–H 1.01, N–H 1.01, N–H 1.02 | H–Br 2.67, N–K 2.81 | 1.97 | 0.17 | yes |
| whole | whole | −171.2845 | −149.9617 | −0.546 | N–H 1.01, N–H 1.01, N–H 1.01 | H–Br 2.99, N–Br 3.27 | −0.69 | 0.29 | yes |
| whole | whole | −171.2296 | −149.9617 | −0.491 | N–H 1.01, N–H 1.01, N–H 1.01 | H–Br 2.79, N–Br 3.17 | −0.88 | 0.18 | yes |
| whole | whole | −171.1883 | −149.9617 | −0.450 | N–H 1.01, N–H 1.01, N–H 1.01 | H–Br 2.85, N–Br 3.55 | −0.77 | 0.08 | yes |
| whole | whole | −171.0414 | −149.9617 | −0.303 | N–H 1.01, N–H 1.02, N–H 1.02 | H–Br 2.91, N–Br 3.31 | 1.61 | 0.17 | yes, though still falling |
| whole | whole | −170.9945 | −149.9617 | −0.256 | N–H 1.01, N–H 1.01, N–H 1.01 | H–Br 2.77, N–K 3.16 | 2.16 | 0.11 | yes |
| whole | whole | −170.8889 | −149.9617 | −0.150 | N–H 1.01, N–H 1.01, N–H 1.01 | H–Br 2.67, N–Br 3.61 | 2.58 | 0.09 | yes |
| whole | whole | −170.8800 | −149.9617 | −0.141 | N–H 1.01, N–H 1.01, N–H 1.01 | H–Br 2.77, N–Br 3.56 | 2.22 | 0.05 | yes |

For the most strongly bound try, NH₃, E = −171.6763 − (−149.9617) − (−20.7768) = −0.938 eV. The whole search took 3 minutes on a machine with 60 CPU cores.

## The check in DFT

These lowest tries are run as they are in r²SCAN+rVV10+U, with a dipole correction, a 600 eV cutoff and a 3×2×1 mesh. Forces remain, since DFT relaxes nothing here and the held atoms never moved. Some spins start up and the others down, as in the lowest order that fits the crystal's cell. No other order or filling of the orbitals was tried in the slabs. U is 3.2 eV on Np, as calculated for this crystal. The crystal's cell and atoms were relaxed without U, and are kept. For the clean slab VASP printed:

```
       N       E                     dE             d eps       ncg     rms          rms(c)
DAV:   1    -0.851161326573E+03   -0.85116E+03   -0.17714E+01  4600   0.275E+01    0.203E+01
DAV:   2    -0.847871823375E+03    0.32895E+01   -0.38140E+01  5088   0.183E+01    0.194E+01
DAV:   3    -0.845694323881E+03    0.21775E+01   -0.81611E+00  4448   0.192E+01    0.665E+00
DAV:   4    -0.845065603145E+03    0.62872E+00   -0.12165E+00  5000   0.496E+00    0.447E+00
DAV:   5    -0.844762292132E+03    0.30331E+00   -0.78542E-01  5392   0.475E+00    0.300E+00
DAV:   6    -0.844853702737E+03   -0.91411E-01   -0.70268E-01  4512   0.196E+00    0.262E+00
DAV:   7    -0.844937177060E+03   -0.83474E-01   -0.25877E-01  5712   0.156E+00    0.191E+00
DAV:   8    -0.844996016352E+03   -0.58839E-01   -0.91037E-02  4864   0.943E-01    0.167E+00
DAV:   9    -0.845044286043E+03   -0.48270E-01   -0.22099E-01  4784   0.117E+00    0.124E+00
DAV:  10    -0.845062260214E+03   -0.17974E-01   -0.12477E-01  4368   0.115E+00    0.724E-01
DAV:  11    -0.845070338736E+03   -0.80785E-02   -0.48147E-02  4904   0.674E-01    0.547E-01
DAV:  12    -0.845075763751E+03   -0.54250E-02   -0.18631E-02  4904   0.493E-01    0.448E-01
DAV:  13    -0.845089688292E+03   -0.13925E-01   -0.10530E-02  5000   0.507E-01    0.394E-01
DAV:  14    -0.845111764388E+03   -0.22076E-01   -0.11494E-02  5496   0.636E-01    0.303E-01
DAV:  15    -0.845127034121E+03   -0.15270E-01   -0.99145E-03  5040   0.441E-01    0.274E-01
DAV:  16    -0.845135205451E+03   -0.81713E-02   -0.34954E-03  4912   0.255E-01    0.254E-01
DAV:  17    -0.845148174017E+03   -0.12969E-01   -0.26349E-03  5552   0.332E-01    0.243E-01
DAV:  18    -0.845158143630E+03   -0.99696E-02   -0.24947E-03  5280   0.267E-01    0.243E-01
DAV:  19    -0.845155837236E+03    0.23064E-02   -0.99336E-04  3360   0.141E-01    0.244E-01
DAV:  20    -0.845156790147E+03   -0.95291E-03   -0.10864E-04  2608   0.556E-02    0.244E-01
DAV:  21    -0.845159834238E+03   -0.30441E-02   -0.70279E-05  2624   0.868E-02    0.247E-01
DAV:  22    -0.845148335631E+03    0.11499E-01   -0.10453E-03  4200   0.329E-01    0.242E-01
DAV:  23    -0.845124303735E+03    0.24032E-01   -0.74676E-03  5304   0.703E-01    0.239E-01
DAV:  24    -0.845111653373E+03    0.12650E-01   -0.61758E-03  5472   0.424E-01    0.229E-01
DAV:  25    -0.845097320636E+03    0.14333E-01   -0.55663E-03  5240   0.553E-01    0.228E-01
DAV:  26    -0.845071595139E+03    0.25725E-01   -0.24535E-02  5072   0.119E+00    0.223E-01
DAV:  27    -0.845072777061E+03   -0.11819E-02   -0.11020E-02  3648   0.243E-01    0.222E-01
DAV:  28    -0.845074139837E+03   -0.13628E-02   -0.29614E-04  3712   0.818E-02    0.215E-01
DAV:  29    -0.845080604925E+03   -0.64651E-02   -0.13127E-03  4920   0.297E-01    0.224E-01
DAV:  30    -0.845080583664E+03    0.21261E-04   -0.14531E-03  4224   0.137E-01    0.307E-01
DAV:  31    -0.845084324154E+03   -0.37405E-02   -0.96438E-04  4808   0.241E-01    0.348E-01
DAV:  32    -0.845084996317E+03   -0.67216E-03   -0.45964E-04  4016   0.694E-02    0.364E-01
DAV:  33    -0.845084472413E+03    0.52390E-03   -0.36039E-04  3272   0.150E-01    0.333E-01
DAV:  34    -0.845084217052E+03    0.25536E-03   -0.68685E-03  4808   0.594E-01    0.226E-01
DAV:  35    -0.845095254752E+03   -0.11038E-01   -0.40728E-03  5232   0.586E-01    0.284E-01
DAV:  36    -0.845098579951E+03   -0.33252E-02   -0.23317E-03  5088   0.270E-01    0.385E-01
DAV:  37    -0.845102169472E+03   -0.35895E-02   -0.11395E-03  5104   0.223E-01    0.427E-01
DAV:  38    -0.845103932535E+03   -0.17631E-02   -0.62739E-04  4336   0.104E-01    0.434E-01
DAV:  39    -0.845101908198E+03    0.20243E-02   -0.21952E-04  3488   0.139E-01    0.435E-01
DAV:  40    -0.845098339151E+03    0.35690E-02   -0.31005E-04  3608   0.170E-01    0.436E-01
DAV:  41    -0.845092782420E+03    0.55567E-02   -0.10256E-03  4672   0.279E-01    0.423E-01
DAV:  42    -0.845087449269E+03    0.53332E-02   -0.16542E-03  5336   0.299E-01    0.407E-01
DAV:  43    -0.845080253834E+03    0.71954E-02   -0.21415E-03  5040   0.419E-01    0.385E-01
DAV:  44    -0.845076247338E+03    0.40065E-02   -0.26536E-03  5216   0.296E-01    0.358E-01
DAV:  45    -0.845076895871E+03   -0.64853E-03   -0.13292E-03  4592   0.285E-01    0.310E-01
DAV:  46    -0.845075724698E+03    0.11712E-02   -0.13725E-03  5168   0.255E-01    0.274E-01
DAV:  47    -0.845078073808E+03   -0.23491E-02   -0.10801E-03  4856   0.219E-01    0.279E-01
DAV:  48    -0.845082109716E+03   -0.40359E-02   -0.10357E-03  5064   0.260E-01    0.302E-01
DAV:  49    -0.845084549203E+03   -0.24395E-02   -0.10196E-03  4928   0.188E-01    0.321E-01
DAV:  50    -0.845084598241E+03   -0.49037E-04   -0.37954E-04  3192   0.612E-02    0.322E-01
DAV:  51    -0.845084567219E+03    0.31022E-04   -0.11557E-05  2152   0.173E-02
   1 F= -.84508457E+03 E0= -.84507757E+03  d E =-.139849E-01  mag=     3.8377

  FREE ENERGIE OF THE ION-ELECTRON SYSTEM (eV)
  ---------------------------------------------------
  free  energy   TOTEN  =      -845.08456722 eV

  energy  without entropy=     -845.07058232  energy(sigma->0) =     -845.07757477

 dipolmoment           0.000000      0.000000     -0.533385 electrons x Angstroem
```

With NH₃:

```
       N       E                     dE             d eps       ncg     rms          rms(c)
DAV:   1     0.265195898474E+04    0.26520E+04   -0.11697E+05  3480   0.127E+03
DAV:   2    -0.153287900471E+03   -0.28052E+04   -0.26682E+04  4920   0.301E+02
DAV:   3    -0.880922751179E+03   -0.72763E+03   -0.68525E+03  5250   0.175E+02
DAV:   4    -0.930454914741E+03   -0.49532E+02   -0.48981E+02  5160   0.566E+01
DAV:   5    -0.934434659219E+03   -0.39797E+01   -0.39712E+01  6405   0.138E+01
DAV:   6    -0.934821297169E+03   -0.38664E+00   -0.38649E+00  5520   0.330E+00    0.344E+01
DAV:   7    -0.857809319034E+03    0.77012E+02   -0.53375E+01  4320   0.155E+01    0.420E+01
DAV:   8    -0.854628196731E+03    0.31811E+01   -0.11635E+01  5040   0.876E+00    0.252E+01
DAV:   9    -0.855646934821E+03   -0.10187E+01   -0.46893E+00  5250   0.258E+00    0.232E+01
DAV:  10    -0.857535021158E+03   -0.18881E+01   -0.82647E-01  4995   0.239E+00    0.214E+01
DAV:  11    -0.860733568527E+03   -0.31985E+01   -0.32492E+00  5160   0.629E+00    0.161E+01
DAV:  12    -0.860805523696E+03   -0.71955E-01   -0.78339E+00  5715   0.125E+01    0.113E+01
DAV:  13    -0.860841114549E+03   -0.35591E-01   -0.26925E+00  4605   0.444E+00    0.101E+01
DAV:  14    -0.861476269105E+03   -0.63515E+00   -0.72348E-01  5220   0.488E+00    0.871E+00
DAV:  15    -0.862460105329E+03   -0.98384E+00   -0.78120E-01  5595   0.392E+00    0.860E+00
DAV:  16    -0.863754057279E+03   -0.12940E+01   -0.49521E-01  5835   0.353E+00    0.951E+00
DAV:  17    -0.864258400873E+03   -0.50434E+00   -0.44973E-01  5520   0.346E+00    0.758E+00
DAV:  18    -0.864592898960E+03   -0.33450E+00   -0.12995E+00  5670   0.596E+00    0.455E+00
DAV:  19    -0.864722542907E+03   -0.12964E+00   -0.33184E-01  4545   0.193E+00    0.384E+00
DAV:  20    -0.864941507945E+03   -0.21897E+00   -0.16554E-01  5550   0.227E+00    0.296E+00
DAV:  21    -0.865099234652E+03   -0.15773E+00   -0.24019E-01  5640   0.235E+00    0.218E+00
DAV:  22    -0.865216497589E+03   -0.11726E+00   -0.15994E-01  5205   0.233E+00    0.153E+00
DAV:  23    -0.865274117762E+03   -0.57620E-01   -0.56211E-02  5850   0.996E-01    0.132E+00
DAV:  24    -0.865306462668E+03   -0.32345E-01   -0.18436E-02  5940   0.644E-01    0.120E+00
DAV:  25    -0.865422016730E+03   -0.11555E+00   -0.29924E-02  5805   0.134E+00    0.106E+00
DAV:  26    -0.865539636750E+03   -0.11762E+00   -0.60435E-02  5940   0.150E+00    0.872E-01
DAV:  27    -0.865573158941E+03   -0.33522E-01   -0.27112E-02  5220   0.628E-01    0.817E-01
DAV:  28    -0.865615864106E+03   -0.42705E-01   -0.80804E-03  6060   0.557E-01    0.764E-01
DAV:  29    -0.865693240974E+03   -0.77377E-01   -0.16205E-02  5955   0.945E-01    0.781E-01
DAV:  30    -0.865751983718E+03   -0.58743E-01   -0.15812E-02  6090   0.858E-01    0.760E-01
DAV:  31    -0.865756355467E+03   -0.43717E-02   -0.64599E-03  3915   0.211E-01    0.760E-01
DAV:  32    -0.865757410549E+03   -0.10551E-02   -0.43804E-04  4635   0.766E-02    0.759E-01
DAV:  33    -0.865763576043E+03   -0.61655E-02   -0.11755E-04  3570   0.975E-02    0.747E-01
DAV:  34    -0.865802752306E+03   -0.39176E-01   -0.41167E-03  5685   0.548E-01    0.716E-01
DAV:  35    -0.865801089977E+03    0.16623E-02   -0.12578E-03  3780   0.104E-01    0.717E-01
DAV:  36    -0.865801840359E+03   -0.75038E-03   -0.11345E-04  3315   0.629E-02    0.716E-01
DAV:  37    -0.865828806100E+03   -0.26966E-01   -0.20091E-03  5775   0.402E-01    0.707E-01
DAV:  38    -0.865800447106E+03    0.28359E-01   -0.19123E-03  5490   0.424E-01    0.701E-01
DAV:  39    -0.865730067041E+03    0.70380E-01   -0.23545E-02  5250   0.129E+00    0.705E-01
DAV:  40    -0.865705033289E+03    0.25034E-01   -0.12216E-02  6075   0.472E-01    0.711E-01
DAV:  41    -0.865704390445E+03    0.64284E-03   -0.15059E-03  4245   0.107E-01    0.710E-01
DAV:  42    -0.865693625794E+03    0.10765E-01   -0.93014E-04  5115   0.262E-01    0.695E-01
DAV:  43    -0.865672395352E+03    0.21230E-01   -0.18383E-02  5085   0.113E+00    0.610E-01
DAV:  44    -0.865710381010E+03   -0.37986E-01   -0.21862E-02  5970   0.937E-01    0.536E-01
DAV:  45    -0.865745292082E+03   -0.34911E-01   -0.12826E-02  6015   0.758E-01    0.509E-01
DAV:  46    -0.865760202613E+03   -0.14911E-01   -0.48718E-03  5835   0.328E-01    0.499E-01
DAV:  47    -0.865761375436E+03   -0.11728E-02   -0.22565E-03  5205   0.339E-01    0.479E-01
DAV:  48    -0.865775053791E+03   -0.13678E-01   -0.25734E-03  5805   0.371E-01    0.463E-01
DAV:  49    -0.865794100710E+03   -0.19047E-01   -0.42631E-03  5775   0.546E-01    0.442E-01
DAV:  50    -0.865806154231E+03   -0.12054E-01   -0.35003E-03  5790   0.305E-01    0.431E-01
DAV:  51    -0.865808433073E+03   -0.22788E-02   -0.67438E-04  4815   0.108E-01    0.429E-01
DAV:  52    -0.865828814849E+03   -0.20382E-01   -0.29463E-03  5955   0.468E-01    0.428E-01
DAV:  53    -0.865828738663E+03    0.76185E-04   -0.86351E-04  3690   0.765E-02    0.433E-01
DAV:  54    -0.865829888261E+03   -0.11496E-02   -0.37574E-05  2790   0.474E-02    0.433E-01
DAV:  55    -0.865834429324E+03   -0.45411E-02   -0.27878E-03  4710   0.259E-01    0.495E-01
DAV:  56    -0.865838998859E+03   -0.45695E-02   -0.12682E-03  5880   0.133E-01    0.523E-01
DAV:  57    -0.865843823602E+03   -0.48247E-02   -0.56016E-04  5040   0.182E-01    0.504E-01
DAV:  58    -0.865844108555E+03   -0.28495E-03   -0.87260E-04  5595   0.183E-01    0.545E-01
DAV:  59    -0.865845977858E+03   -0.18693E-02   -0.25949E-04  4350   0.648E-02    0.554E-01
DAV:  60    -0.865843605803E+03    0.23721E-02   -0.62764E-05  2880   0.694E-02    0.555E-01
DAV:  61    -0.865828183553E+03    0.15422E-01   -0.40522E-03  5460   0.458E-01    0.555E-01
DAV:  62    -0.865817976610E+03    0.10207E-01   -0.77089E-03  5745   0.686E-01    0.484E-01
DAV:  63    -0.865812821951E+03    0.51547E-02   -0.46008E-03  5805   0.335E-01    0.447E-01
DAV:  64    -0.865810289330E+03    0.25326E-02   -0.19221E-03  5715   0.337E-01    0.436E-01
DAV:  65    -0.865808833969E+03    0.14554E-02   -0.70534E-03  5340   0.692E-01    0.461E-01
DAV:  66    -0.865819127111E+03   -0.10293E-01   -0.80551E-03  6195   0.597E-01    0.420E-01
DAV:  67    -0.865832044162E+03   -0.12917E-01   -0.52319E-03  6045   0.484E-01    0.391E-01
DAV:  68    -0.865832201004E+03   -0.15684E-03   -0.16935E-03  4440   0.218E-01    0.380E-01
DAV:  69    -0.865845148566E+03   -0.12948E-01   -0.40348E-03  6060   0.493E-01    0.358E-01
DAV:  70    -0.865853823075E+03   -0.86745E-02   -0.42161E-03  5745   0.382E-01    0.365E-01
DAV:  71    -0.865857371903E+03   -0.35488E-02   -0.13655E-03  5550   0.175E-01    0.368E-01
DAV:  72    -0.865862418119E+03   -0.50462E-02   -0.12970E-03  5565   0.276E-01    0.327E-01
DAV:  73    -0.865864505459E+03   -0.20873E-02   -0.73866E-04  5415   0.179E-01    0.339E-01
DAV:  74    -0.865866309770E+03   -0.18043E-02   -0.30727E-04  4830   0.101E-01    0.332E-01
DAV:  75    -0.865865097514E+03    0.12123E-02   -0.12201E-04  3885   0.901E-02    0.340E-01
DAV:  76    -0.865867862694E+03   -0.27652E-02   -0.16089E-04  3015   0.108E-01    0.338E-01
DAV:  77    -0.865866750844E+03    0.11119E-02   -0.19281E-04  3870   0.124E-01    0.343E-01
DAV:  78    -0.865865987441E+03    0.76340E-03   -0.79472E-05  3330   0.447E-02    0.345E-01
DAV:  79    -0.865862754792E+03    0.32326E-02   -0.35041E-04  4710   0.148E-01    0.372E-01
DAV:  80    -0.865856973164E+03    0.57816E-02   -0.14054E-03  5490   0.274E-01    0.415E-01
DAV:  81    -0.865850605079E+03    0.63681E-02   -0.12458E-03  5955   0.205E-01    0.453E-01
DAV:  82    -0.865860167734E+03   -0.95627E-02   -0.22065E-03  5670   0.383E-01    0.421E-01
DAV:  83    -0.865859930184E+03    0.23755E-03   -0.34551E-04  3615   0.527E-02    0.425E-01
DAV:  84    -0.865858935492E+03    0.99469E-03   -0.31053E-05  2415   0.382E-02    0.427E-01
DAV:  85    -0.865858019861E+03    0.91563E-03   -0.36697E-04  4665   0.162E-01    0.449E-01
DAV:  86    -0.865858384376E+03   -0.36451E-03   -0.12546E-04  3675   0.516E-02    0.448E-01
DAV:  87    -0.865864020020E+03   -0.56356E-02   -0.13395E-03  5235   0.335E-01    0.433E-01
DAV:  88    -0.865863962399E+03    0.57621E-04   -0.33978E-04  3855   0.574E-02    0.436E-01
DAV:  89    -0.865863490029E+03    0.47237E-03   -0.28730E-05  2385   0.577E-02    0.433E-01
DAV:  90    -0.865862499526E+03    0.99050E-03   -0.56299E-05  2910   0.520E-02    0.430E-01
DAV:  91    -0.865862565185E+03   -0.65659E-04   -0.54509E-05  2655   0.306E-02    0.430E-01
DAV:  92    -0.865862512335E+03    0.52850E-04   -0.18902E-04  3510   0.119E-01    0.427E-01
DAV:  93    -0.865862950409E+03   -0.43807E-03   -0.97004E-05  3645   0.439E-02    0.427E-01
DAV:  94    -0.865863089954E+03   -0.13954E-03   -0.21373E-05  2220   0.394E-02    0.424E-01
DAV:  95    -0.865863290349E+03   -0.20040E-03   -0.69209E-04  5430   0.217E-01    0.408E-01
DAV:  96    -0.865867717941E+03   -0.44276E-02   -0.15916E-03  5730   0.304E-01    0.390E-01
DAV:  97    -0.865878952958E+03   -0.11235E-01   -0.14553E-02  5610   0.920E-01    0.275E-01
DAV:  98    -0.865878433452E+03    0.51951E-03   -0.44177E-03  4650   0.228E-01    0.275E-01
DAV:  99    -0.865881090475E+03   -0.26570E-02   -0.55208E-04  5130   0.136E-01    0.263E-01
DAV: 100    -0.865887338175E+03   -0.62477E-02   -0.14378E-03  5715   0.241E-01    0.240E-01
DAV: 101    -0.865893963817E+03   -0.66256E-02   -0.23869E-03  5625   0.337E-01    0.223E-01
DAV: 102    -0.865904241660E+03   -0.10278E-01   -0.40400E-03  6000   0.416E-01    0.206E-01
DAV: 103    -0.865906912595E+03   -0.26709E-02   -0.24019E-03  5445   0.265E-01    0.201E-01
DAV: 104    -0.865906985375E+03   -0.72780E-04   -0.40934E-04  3540   0.568E-02    0.201E-01
DAV: 105    -0.865907252266E+03   -0.26689E-03   -0.14343E-05  2460   0.248E-02    0.201E-01
DAV: 106    -0.865907335914E+03   -0.83649E-04   -0.82312E-06  2280   0.140E-02    0.201E-01
DAV: 107    -0.865909489959E+03   -0.21540E-02   -0.13654E-04  3360   0.106E-01    0.196E-01
DAV: 108    -0.865911539940E+03   -0.20500E-02   -0.35320E-04  4320   0.102E-01    0.194E-01
DAV: 109    -0.865911226147E+03    0.31379E-03   -0.89992E-05  3240   0.418E-02    0.195E-01
DAV: 110    -0.865912587008E+03   -0.13609E-02   -0.81167E-05  2565   0.744E-02    0.194E-01
DAV: 111    -0.865923335538E+03   -0.10749E-01   -0.57064E-03  5745   0.500E-01    0.205E-01
DAV: 112    -0.865924955800E+03   -0.16203E-02   -0.12117E-03  5250   0.153E-01    0.216E-01
DAV: 113    -0.865927012180E+03   -0.20564E-02   -0.27306E-04  4335   0.103E-01    0.220E-01
DAV: 114    -0.865930241468E+03   -0.32293E-02   -0.43597E-04  4515   0.147E-01    0.232E-01
DAV: 115    -0.865938180379E+03   -0.79389E-02   -0.29956E-03  5535   0.328E-01    0.255E-01
DAV: 116    -0.865945933275E+03   -0.77529E-02   -0.32608E-03  5880   0.338E-01    0.299E-01
DAV: 117    -0.865954885392E+03   -0.89521E-02   -0.36368E-03  5895   0.405E-01    0.324E-01
DAV: 118    -0.865958381085E+03   -0.34957E-02   -0.19362E-03  5325   0.188E-01    0.332E-01
DAV: 119    -0.865957647545E+03    0.73354E-03   -0.23136E-04  3510   0.660E-02    0.332E-01
DAV: 120    -0.865958825255E+03   -0.11777E-02   -0.93426E-05  3060   0.776E-02    0.339E-01
DAV: 121    -0.865968309294E+03   -0.94840E-02   -0.41014E-03  5610   0.427E-01    0.373E-01
DAV: 122    -0.865969481224E+03   -0.11719E-02   -0.11772E-03  5535   0.185E-01    0.392E-01
DAV: 123    -0.865970561603E+03   -0.10804E-02   -0.24220E-04  3750   0.615E-02    0.395E-01
DAV: 124    -0.865970913990E+03   -0.35239E-03   -0.88512E-05  3300   0.692E-02    0.409E-01
DAV: 125    -0.865974619886E+03   -0.37059E-02   -0.10399E-03  4605   0.212E-01    0.425E-01
DAV: 126    -0.865978877026E+03   -0.42571E-02   -0.11806E-03  5520   0.212E-01    0.441E-01
DAV: 127    -0.865981666235E+03   -0.27892E-02   -0.12066E-03  4875   0.207E-01    0.465E-01
DAV: 128    -0.865981085658E+03    0.58058E-03   -0.29479E-04  3540   0.662E-02    0.462E-01
DAV: 129    -0.865980995696E+03    0.89962E-04   -0.20557E-05  2565   0.212E-02    0.463E-01
DAV: 130    -0.865981422898E+03   -0.42720E-03   -0.99019E-06  2025   0.306E-02    0.464E-01
DAV: 131    -0.865980614066E+03    0.80883E-03   -0.77360E-05  3000   0.960E-02    0.472E-01
DAV: 132    -0.865975493624E+03    0.51204E-02   -0.11843E-03  4695   0.277E-01    0.464E-01
DAV: 133    -0.865974952218E+03    0.54141E-03   -0.29406E-04  4335   0.585E-02    0.463E-01
DAV: 134    -0.865976270820E+03   -0.13186E-02   -0.71116E-05  2550   0.752E-02    0.466E-01
DAV: 135    -0.865976266223E+03    0.45970E-05   -0.31828E-05  2535   0.190E-02
   1 F= -.86597627E+03 E0= -.86597627E+03  d E =-.296335E-11  mag=     3.9978
```
